# Thermal conductivity of the lattice: TaBi6SbF40, polymorph S45

The nominal charges in TaBi6SbF40 are Ta +5, Bi +5, Sb +5 and F -1.

Thermal conductivity of the lattice of polymorph S45, from three-phonon and isotope scattering in the learned potential (phono3py, relaxation times, with the terms between branches)
| T (K) | Mean over directions (W/(m K)) | Share from coherence between branches |
| --- | --- | --- |
| 100 | 1.89 | 8% |
| 200 | 1.09 | 22% |
| 300 | 0.862 | 33% |
| 600 | 0.641 | 53% |
| 900 | 0.572 | 64% |

At 300 K, in W/(m K)
| Mean | Error bar | Along a | Along b | Along c | Mean with 30 nm grains |
| --- | --- | --- | --- | --- | --- |
| 0.86 | ±0.15 | 0.819 | 0.914 | 0.757 | 0.689 |

Sources of the error bar of S45, added in quadrature
| Source | Arithmetic | Change (W/(m K)) |
| --- | --- | --- |
| Mesh, carried on to an endless one | (0.862 − 0.839)/(∛(108/32) − 1) | 0.046 |
| Range of the constants | 0.979 − 0.839 | 0.140 |

Diffusivity κ/C and effusivity √(κC) of S45, from the mean conductivity and the harmonic heat capacity
| T (K) | κ (W/(m K)) | C (MJ/(m³ K)) | Diffusivity (mm²/s) | Effusivity (W √s/(m² K)) |
| --- | --- | --- | --- | --- |
| 100 | 1.89 | 1.38 | 1.37 | 1610 |
| 300 | 0.862 | 2.40 | 0.359 | 1440 |
| 600 | 0.641 | 2.75 | 0.233 | 1330 |

The modes of S45 at 300 K, with medians weighted by the heat carried as particles
| Median frequency (THz) | Speed (km/s) | Lifetime (ps) | Mean free path (nm) |
| --- | --- | --- | --- |
| 0.8 | 1.48 | 7.9 | 12 |

Anharmonicity of S45
| T (K) | Width ÷ frequency, capped at 100%, mean by heat capacity | Heat capacity in overdamped modes | Anharmonic share of the rms force |
| --- | --- | --- | --- |
| 100 | 1.2% | 0.0% | 18% |
| 300 | 3.5% | 0.0% | 29% |
| 600 | 6.5% | 0.0% | 45% |

Limits and warnings
The bar is the mean's alone, and covers the mesh and the range of the third-order constants, but those constants weren't tested against DFT for S45. It doesn't cover the harmonic supercell's size, four-phonon scattering, the shift of frequencies with temperature or defects, which may matter more. The values along a, b and c understate the anisotropy: on the same mesh the principal values of S45 at 300 K are 0.549, 0.806 and 1.23 W/(m K).
The formula for the coherence counts beating within one layer, chain or molecular unit as flow, even where no force joins that unit to the next. So it can overstate the conductivity across weak bonds, and with it the mean, which the bar doesn't cover.
In S45 a shorter range for the third-order constants changes the value by 17%, so it isn't converged in that range.
With the force constants interpolated between the supercell's own wave vectors, S45 has imaginary modes down to 0.57i THz, which are left out of any sum that meets them. At q = (−1/5, −1/10, −1/10) in the conventional cell's reciprocal axes, interpolation gives 0.57i THz, and a supercell that holds that wave vector gives 0.38 THz. So that mode is an artefact of the interpolation. False softness tends to overstate the atoms' thermal motion, and makes other values that hang on the lowest modes less sure.
In S45 45% of the rms force at 600 K isn't harmonic, so its values at that temperature and above are rough.
No separate long-range electric term is added to the phonons, so the splitting of longitudinal from transverse optical modes is missing at Γ and rough near it.
The values are for a perfect crystal, and assume that the phase survives at each temperature.

Wall time and hardware
The test of anharmonicity, the third-order constants and phono3py's three runs, in the learned potential, for S45 (48 atoms in the cell): 1,353 s on one H100 and 20 CPU cores, both shared with up to five other calculations.


